# A search under pressure: MgTiH2N

DFT here is VASP in r²SCAN+rVV10.

S1 at 5 GPa, as DFT relaxed it:
P63mc; a 3.005, b 3.005, c 21.174, α 90.0, β 90.0, γ 120.0
Mg 2b 0.667 0.333 0.252
Mg 2b 0.333 0.667 0.105
Ti 2b 0.667 0.333 0.991
Ti 2a 0.000 0.000 0.379
H 2b 0.333 0.667 0.344
H 2b 0.667 0.333 0.150
H 2a 0.000 0.000 0.293
H 2b 0.333 0.667 0.220
N 2a 0.000 0.000 0.046
N 2b 0.667 0.333 0.436
Mg has 6 or 7 H/N at 1.87–2.17 Å; Ti has 6 or 7 H/N at 1.82–2.11 Å; Ti–Ti contacts of 2.94–3.00 Å.

VASP's OSZICAR for S1 at 5 GPa, and the stress from its OUTCAR, to which the script adds a correction for the finite basis (the Pulay stress):
       N       E                     dE             d eps       ncg     rms          rms(c)
DAV:   1    -0.157746439904E+03   -0.15775E+03   -0.29722E+00  9152   0.192E+01    0.288E+00
DAV:   2    -0.157500921048E+03    0.24552E+00   -0.88430E-01 10784   0.143E+01    0.127E+00
DAV:   3    -0.157487860555E+03    0.13060E-01   -0.23515E-01 10104   0.492E+00    0.780E-01
DAV:   4    -0.157478505620E+03    0.93549E-02   -0.93879E-02 10288   0.236E+00    0.479E-01
DAV:   5    -0.157475449256E+03    0.30564E-02   -0.22486E-02 10504   0.138E+00    0.136E-01
DAV:   6    -0.157475763820E+03   -0.31456E-03   -0.56005E-03  9824   0.508E-01    0.905E-02
DAV:   7    -0.157475744637E+03    0.19183E-04   -0.58286E-04 10432   0.195E-01    0.542E-02
DAV:   8    -0.157475758879E+03   -0.14242E-04   -0.12827E-04  9216   0.886E-02    0.197E-02
DAV:   9    -0.157475754005E+03    0.48738E-05   -0.12070E-05  6248   0.463E-02
   1 F= -.15747575E+03 E0= -.15747128E+03  d E =-.893884E-02
  in kB      41.37639    41.37639    40.63524     0.00000     0.00000     0.00000
  external pressure =       41.13 kB  Pullay stress =        0.00 kB

S14 at 5 GPa, as DFT relaxed it:
P3m1; a 3.006, b 3.006, c 10.622, α 90.0, β 90.0, γ 120.0
Mg 1a 0.000 0.000 0.142
Mg 1b 0.333 0.667 0.434
Ti 1c 0.667 0.333 0.885
Ti 1a 0.000 0.000 0.663
H 1c 0.667 0.333 0.058
H 1a 0.000 0.000 0.952
H 1b 0.333 0.667 0.207
H 1a 0.000 0.000 0.346
N 1b 0.333 0.667 0.772
N 1c 0.667 0.333 0.552
Mg has 6 or 8 H/N at 1.87–2.16 Å; Ti has 6 or 7 H/N at 1.84–2.11 Å; Ti–Ti contacts of 2.93–3.01 Å.

VASP's OSZICAR for S14 at 5 GPa, and the stress from its OUTCAR, to which the script adds a correction for the finite basis (the Pulay stress):
       N       E                     dE             d eps       ncg     rms          rms(c)
DAV:   1    -0.789340787766E+02   -0.78934E+02   -0.20446E+00  6384   0.213E+01    0.268E+00
DAV:   2    -0.787605821193E+02    0.17350E+00   -0.12183E+00  7664   0.172E+01    0.164E+00
DAV:   3    -0.787335148782E+02    0.27067E-01   -0.65491E-01  6976   0.821E+00    0.107E+00
DAV:   4    -0.787121728540E+02    0.21342E-01   -0.13986E-01  6968   0.431E+00    0.283E-01
DAV:   5    -0.787114440898E+02    0.72876E-03   -0.12271E-02  7240   0.978E-01    0.106E-01
DAV:   6    -0.787116356410E+02   -0.19155E-03   -0.20378E-03  6416   0.359E-01    0.650E-02
DAV:   7    -0.787116681357E+02   -0.32495E-04   -0.30961E-04  7536   0.212E-01    0.311E-02
DAV:   8    -0.787116710093E+02   -0.28736E-05   -0.71081E-05  6496   0.763E-02    0.867E-03
DAV:   9    -0.787116716543E+02   -0.64498E-06   -0.80690E-06  3864   0.343E-02
   1 F= -.78711672E+02 E0= -.78709417E+02  d E =-.450837E-02
  in kB      40.40140    40.40140    39.90395    -0.00000     0.00000    -0.00000
  external pressure =       40.24 kB  Pullay stress =        0.00 kB

S9 at 5 GPa, as DFT relaxed it:
R3m; a 3.003, b 3.003, c 96.153, α 90.0, β 90.0, γ 120.0
Mg 3a 0.000 0.000 0.012
Mg 3a 0.000 0.000 0.313
Mg 3a 0.667 0.333 0.235
Mg 3a 0.000 0.000 0.200
Mg 3a 0.000 0.000 0.122
Mg 3a 0.333 0.667 0.090
Ti 3a 0.000 0.000 0.260
Ti 3a 0.333 0.667 0.285
Ti 3a 0.333 0.667 0.148
Ti 3a 0.667 0.333 0.172
Ti 3a 0.333 0.667 0.037
Ti 3a 0.667 0.333 0.062
H 3a 0.000 0.000 0.292
H 3a 0.333 0.667 0.304
H 3a 0.667 0.333 0.320
H 3a 0.333 0.667 0.002
H 3a 0.333 0.667 0.180
H 3a 0.667 0.333 0.191
H 3a 0.333 0.667 0.208
H 3a 0.000 0.000 0.224
H 3a 0.333 0.667 0.069
H 3a 0.667 0.333 0.081
H 3a 0.000 0.000 0.097
H 3a 0.333 0.667 0.113
N 3a 0.667 0.333 0.272
N 3a 0.333 0.667 0.248
N 3a 0.000 0.000 0.160
N 3a 0.667 0.333 0.135
N 3a 0.000 0.000 0.049
N 3a 0.667 0.333 0.025
Mg has 6 or 8 H/N at 1.86–2.16 Å; Ti has 6 or 7 H/N at 1.82–2.11 Å; Ti–Ti contacts of 2.93–3.00 Å.

VASP's OSZICAR for S9 at 5 GPa, and the stress from its OUTCAR, to which the script adds a correction for the finite basis (the Pulay stress):
       N       E                     dE             d eps       ncg     rms          rms(c)
DAV:   1    -0.282084891406E+03   -0.28208E+03   -0.11861E+01 17622   0.545E+01    0.510E+01
DAV:   2    -0.454762938187E+04   -0.42655E+04   -0.33044E+04 18054   0.763E+02    0.156E+02
DAV:   3    -0.229802272287E+03    0.43178E+04   -0.12504E+03 17424   0.393E+02    0.115E+02
DAV:   4     0.486573336172E+02    0.27846E+03   -0.18170E+03 18621   0.207E+02    0.607E+01
DAV:   5    -0.194518576407E+03   -0.24318E+03   -0.25785E+03 18468   0.278E+02    0.319E+01
DAV:   6    -0.244246512042E+03   -0.49728E+02   -0.89284E+02 18279   0.176E+02    0.226E+01
DAV:   7    -0.244457226758E+03   -0.21071E+00   -0.80825E+01 18180   0.546E+01    0.181E+01
DAV:   8    -0.241156092678E+03    0.33011E+01   -0.14073E+01 18963   0.240E+01    0.132E+01
DAV:   9    -0.238835385414E+03    0.23207E+01   -0.64548E+00 18135   0.140E+01    0.950E+00
DAV:  10    -0.238586130110E+03    0.24926E+00   -0.15543E+00 18783   0.936E+00    0.806E+00
DAV:  11    -0.238468762880E+03    0.11737E+00   -0.51860E-01 17901   0.435E+00    0.741E+00
DAV:  12    -0.238150655380E+03    0.31811E+00   -0.33413E-01 17559   0.459E+00    0.635E+00
DAV:  13    -0.237416234597E+03    0.73442E+00   -0.35221E-01 18027   0.500E+00    0.492E+00
DAV:  14    -0.237248980232E+03    0.16725E+00   -0.25118E-01 18108   0.501E+00    0.416E+00
DAV:  15    -0.236685037006E+03    0.56394E+00   -0.29029E-01 17757   0.505E+00    0.262E+00
DAV:  16    -0.236606179535E+03    0.78857E-01   -0.12157E-01 18441   0.215E+00    0.232E+00
DAV:  17    -0.236468041519E+03    0.13814E+00   -0.17210E-02 17919   0.138E+00    0.205E+00
DAV:  18    -0.236252491499E+03    0.21555E+00   -0.44344E-02 17478   0.263E+00    0.132E+00
DAV:  19    -0.236180744688E+03    0.71747E-01   -0.51000E-02 17937   0.204E+00    0.784E-01
DAV:  20    -0.236152399531E+03    0.28345E-01   -0.23317E-02 18630   0.108E+00    0.540E-01
DAV:  21    -0.236134220437E+03    0.18179E-01   -0.13123E-02 18693   0.732E-01    0.333E-01
DAV:  22    -0.236129257676E+03    0.49628E-02   -0.80821E-03 18351   0.454E-01    0.215E-01
DAV:  23    -0.236127919356E+03    0.13383E-02   -0.16276E-03 18630   0.265E-01    0.169E-01
DAV:  24    -0.236126374798E+03    0.15446E-02   -0.17196E-02 18108   0.572E-01    0.870E-02
DAV:  25    -0.236126246620E+03    0.12818E-03   -0.21328E-03 17316   0.222E-01    0.398E-02
DAV:  26    -0.236126185341E+03    0.61279E-04   -0.19815E-04 16470   0.123E-01    0.145E-02
DAV:  27    -0.236126217973E+03   -0.32632E-04   -0.12158E-04 15354   0.929E-02    0.303E-02
DAV:  28    -0.236126186423E+03    0.31550E-04   -0.60407E-05 10440   0.776E-02    0.566E-03
DAV:  29    -0.236126188742E+03   -0.23184E-05   -0.99326E-06  8586   0.408E-02
   1 F= -.23612619E+03 E0= -.23611958E+03  d E =-.132204E-01
  in kB      41.39980    41.39980    40.80992     0.00000     0.00000     0.00000
  external pressure =       41.20 kB  Pullay stress =        0.00 kB

TiN at 5 GPa, as DFT relaxed it:
Fm-3m; a 4.202, b 4.202, c 4.202, α 90.0, β 90.0, γ 90.0
Ti 4b 0.500 0.000 0.000
N 4a 0.000 0.000 0.000
Ti has 6 N at 2.10 Å; Ti–Ti contacts of 2.97 Å.

VASP's OSZICAR for TiN at 5 GPa, and the stress from its OUTCAR, to which the script adds a correction for the finite basis (the Pulay stress):
       N       E                     dE             d eps       ncg     rms          rms(c)
DAV:   1    -0.279893821774E+02   -0.27989E+02   -0.39947E-01  7432   0.988E+00    0.144E+00
DAV:   2    -0.279503832673E+02    0.38999E-01   -0.83390E-02  8864   0.677E+00    0.625E-01
DAV:   3    -0.279442400907E+02    0.61432E-02   -0.81339E-03  9160   0.181E+00    0.185E-01
DAV:   4    -0.279445653728E+02   -0.32528E-03   -0.67648E-04  7728   0.210E-01    0.265E-02
DAV:   5    -0.279445837741E+02   -0.18401E-04   -0.19429E-05  6512   0.388E-02    0.732E-03
DAV:   6    -0.279445869779E+02   -0.32038E-05   -0.53448E-06  7336   0.327E-02    0.204E-03
DAV:   7    -0.279445869079E+02    0.69950E-07   -0.38679E-07  5712   0.109E-02
   1 F= -.27944587E+02 E0= -.27942202E+02  d E =-.476975E-02
  in kB      30.88199    30.88199    30.88199    -0.00000     0.00000     0.00000
  external pressure =       30.88 kB  Pullay stress =        0.00 kB

MgH2 at 5 GPa, as DFT relaxed it:
Pbcn; a 4.353, b 5.205, c 4.758, α 90.0, β 90.0, γ 90.0
Mg 4c 0.000 0.827 0.750
H 8d 0.233 0.898 0.423
Mg has 6 H at 1.85–1.94 Å.

VASP's OSZICAR for MgH2 at 5 GPa, and the stress from its OUTCAR, to which the script adds a correction for the finite basis (the Pulay stress):
       N       E                     dE             d eps       ncg     rms          rms(c)
DAV:   1    -0.465889830533E+02   -0.46589E+02   -0.10014E+00  2256   0.343E+00    0.451E-01
DAV:   2    -0.465910409151E+02   -0.20579E-02   -0.25142E-02  2224   0.568E-01    0.300E-01
DAV:   3    -0.465889622296E+02    0.20787E-02   -0.91515E-03  2368   0.305E-01    0.115E-01
DAV:   4    -0.465887637884E+02    0.19844E-03   -0.38014E-04  2240   0.604E-02    0.513E-02
DAV:   5    -0.465887254525E+02    0.38336E-04   -0.41105E-05  2432   0.204E-02    0.706E-03
DAV:   6    -0.465887260240E+02   -0.57150E-06   -0.53081E-06  1808   0.805E-03
   1 F= -.46588726E+02 E0= -.46588726E+02  d E =-.134525E-22
  in kB      46.29330    46.89635    46.46874     0.00000     0.00000     0.00000
  external pressure =       46.55 kB  Pullay stress =        0.00 kB
